# Thermal expansion and heat capacity: RbVPo3, polymorph S1

The nominal charges in RbVPo3 are Rb +1, V +5 and Po -2.

Thermal expansion and heat capacity of polymorph S1, from harmonic phonons in PET-MAD
| T (K) | Heat capacity at a fixed cell (J/(K mol of atoms)) | Vibrational entropy (J/(K mol of atoms)) |
| --- | --- | --- |
| 50 | 15.68 | 13.98 |
| 100 | 20.61 | 26.65 |
| 150 | 22.57 | 35.43 |
| 200 | 23.49 | 42.07 |
| 250 | 23.97 | 47.37 |
| 300 | 24.25 | 51.76 |
| 350 | 24.43 | 55.52 |
| 400 | 24.54 | 58.79 |
| 450 | 24.63 | 61.68 |
| 500 | 24.68 | 64.28 |
| 600 | 24.76 | 68.79 |
| 700 | 24.81 | 72.61 |
| 800 | 24.84 | 75.92 |
| 900 | 24.86 | 78.85 |
| 1000 | 24.88 | 81.47 |

Limits and warnings
Polymorph S1's thermal expansion couldn't be calculated. To first order, warming to 300 K would strain it by 1.0% in the mean and 3.5% along one direction, and that theory is used only up to 1.7% and 3%. On the 12×12×12 mesh that gives the expansion, which can miss softer modes between its points, its lowest interpolated branch reaches 0.08 THz, and so soft a branch can make the strains from warming far too large.
As relaxed in the potential, S1 has only the symmetry P1 within the tolerance used, so tensors' entries that DFT's P-1 forbids, and small differences between its equal sites, shouldn't be trusted. This potential isn't exactly invariant under rotation, so that need not be a real distortion.
For Rb in S1 49% of the rms force isn't harmonic at 600 K, so that element's motion is rough from there.
No separate long-range electric term is added to the phonons, so the splitting of longitudinal from transverse optical modes is missing at Γ and rough near it.
Values above room temperature assume that the phase survives.

Potential
The potential here is PET-MAD (pet-mad-s v1.6.0), an open one that learned r²SCAN and covers these elements. It has no spin–orbit coupling, and no bar covers that. Po is given a mass of 208.98, and the heat and damage of radioactive decay are left out.

Wall time and hardware
The relaxation and the phonons at rest, under strain and at each volume, with their tests, in PET-MAD, for S1 (10 atoms in the cell): 147 s on 60 CPU cores, of which the potential used 32.
